# Thermal conductivity of the lattice: CsPoF3, polymorph S3

The nominal charges in CsPoF3 are Cs +1, Po +2 and F -1.

Thermal conductivity of the lattice of polymorph S3, from three-phonon and isotope scattering in PET-MAD (phono3py, relaxation times, with the terms between branches)
| T (K) | Mean over directions (W/(m K)) | Share from coherence between branches |
| --- | --- | --- |
| 100 | 0.259 | 48% |
| 200 | 0.250 | 68% |
| 300 | 0.253 | 76% |
| 600 | 0.260 | 87% |
| 900 | 0.266 | 92% |

At 300 K, in W/(m K)
| Mean | Error bar | Along a | Along b | Along c | Mean with 30 nm grains |
| --- | --- | --- | --- | --- | --- |
| 0.25 | ±0.03 | 0.272 | 0.272 | 0.213 | 0.247 |

Sources of the error bar of S3, added in quadrature
| Source | Arithmetic | Change (W/(m K)) |
| --- | --- | --- |
| Mesh, carried on to an endless one | (0.253 − 0.245)/(∛(100/48) − 1) | 0.029 |
| Range of the constants | 0.260 − 0.245 | 0.015 |

Diffusivity κ/C and effusivity √(κC) of S3, from the mean conductivity and the harmonic heat capacity
| T (K) | κ (W/(m K)) | C (MJ/(m³ K)) | Diffusivity (mm²/s) | Effusivity (W √s/(m² K)) |
| --- | --- | --- | --- | --- |
| 100 | 0.259 | 1.06 | 0.245 | 520 |
| 300 | 0.253 | 1.48 | 0.171 | 610 |
| 600 | 0.260 | 1.57 | 0.165 | 640 |

The modes of S3 at 300 K, with medians weighted by the heat carried as particles
| Median frequency (THz) | Speed (km/s) | Lifetime (ps) | Mean free path (nm) |
| --- | --- | --- | --- |
| 0.7 | 1.01 | 1.2 | 0.98 |

Anharmonicity of S3
| T (K) | Width ÷ frequency, capped at 100%, mean by heat capacity | Heat capacity in overdamped modes | Anharmonic share of the rms force |
| --- | --- | --- | --- |
| 100 | 4.4% | 0.0% | 22% |
| 300 | 11.3% | 0.0% | 36% |
| 600 | 21.6% | 0.4% | 54% |

Limits and warnings
The bar is the mean's alone, and covers the mesh and the range of the third-order constants, but those constants weren't tested against DFT for S3. It doesn't cover the harmonic supercell's size, four-phonon scattering, the shift of frequencies with temperature or defects, which may matter more.
In S3 the modes' widths at 300 K average 11% of their frequencies, counting none as over 100%, and modes wider than their frequency hold 0.0% of the heat capacity. The theory takes the widths to be small, so the value is far rougher than its bar.
For these phonons DFT's structure of S3 was relaxed afresh in PET-MAD, which changed it by 4.6% in volume and up to 0.80 Å in an atom's place. The phonons are those of the result, which can differ from the search's structure too.
With the force constants interpolated between the supercell's own wave vectors, S3 has imaginary modes down to 0.08i THz, which are left out of any sum that meets them. At q = (0, 1/8, 1/8) in the conventional cell's reciprocal axes, interpolation gives 0.08i THz, and a supercell that holds that wave vector gives 0.14 THz. So that mode is an artefact of the interpolation.
In S3 54% of the rms force at 600 K isn't harmonic, so its values at that temperature and above are rough.
For Cs in S3 42% of the rms force isn't harmonic at 300 K, so that element's motion is rough from there.
No separate long-range electric term is added to the phonons, so the splitting of longitudinal from transverse optical modes is missing at Γ and rough near it.
The values are for a perfect crystal, and assume that the phase survives at each temperature.

Potential
The potential here is PET-MAD (pet-mad-s v1.6.0), an open one that learned r²SCAN and covers these elements. It has no spin–orbit coupling, and no bar covers that. Po is given a mass of 208.98, and the heat and damage of radioactive decay are left out.

Wall time and hardware
The test of anharmonicity, the third-order constants and phono3py's three runs, in PET-MAD, for S3 (40 atoms in the cell): 3,018 s on 60 CPU cores, of which the potential used 32.




